# A pull to the peak of the stress for F1-1: Mg5Zn4O2F14

Its self-consistent runs. A gap that is reported also takes in k-points off these meshes
| Program | Functional | Cutoff (eV) | Cell | Å³/atom | k-points | Energy (eV) | Band edges on its mesh (eV) | Pressure (GPa) | Largest force (eV/Å) |
| --- | --- | --- | --- | --- | --- | --- | --- | --- | --- |
| Our DFT code | r2scan+rvv10 | 500 | Mg5Zn4O2F14 | 11.192 | 25 | −35429.71857 | 4.7428 7.2740 | −0.105 | 0.0007 |
| Our DFT code | r2scan+rvv10 | 500 | Mg5Zn4O2F14 | 11.316 | 25 | −35429.70878 | 4.5875 7.1276 | −1.290 | 0.0016 |
| Our DFT code | r2scan+rvv10 | 500 | Mg5Zn4O2F14 | 11.291 | 25 | −35429.70752 | 4.6509 7.1588 | −0.888 | 0.0005 |
| Our DFT code | r2scan+rvv10 | 500 | Mg5Zn4O2F14 | 11.191 | 25 | −35429.71021 | 4.7329 7.2634 | −0.123 | 0.0007 |
| Our DFT code | r2scan+rvv10 | 500 | Mg5Zn4O2F14 | 11.205 | 25 | −35429.72003 | 4.7197 7.2593 | −0.273 | 0.0010 |
| Our DFT code | r2scan+rvv10 | 500 | Mg5Zn4O2F14 | 11.383 | 25 | −35429.60095 | 4.5046 6.9544 | −2.058 | 0.0007 |
| Our DFT code | r2scan+rvv10 | 500 | Mg5Zn4O2F14 | 11.282 | 25 | −35429.61042 | 4.6162 7.0632 | −1.199 | 0.0017 |
| Our DFT code | r2scan+rvv10 | 500 | Mg5Zn4O2F14 | 11.276 | 25 | −35429.61046 | 4.6218 7.0698 | −1.152 | 0.0019 |
| Our DFT code | r2scan+rvv10 | 500 | Mg5Zn4O2F14 | 11.351 | 25 | −35429.26589 | 4.5269 6.8333 | −2.177 | 0.0024 |
| Our DFT code | r2scan+rvv10 | 500 | Mg5Zn4O2F14 | 11.364 | 25 | −35429.26605 | 4.5110 6.8188 | −2.286 | 0.0071 |
| Our DFT code | r2scan+rvv10 | 500 | Mg5Zn4O2F14 | 11.428 | 25 | −35428.72002 | 4.4590 6.6124 | −3.148 | 0.0091 |
| Our DFT code | r2scan+rvv10 | 500 | Mg5Zn4O2F14 | 11.453 | 25 | −35428.72039 | 4.4299 6.5829 | −3.318 | 0.0088 |
| Our DFT code | r2scan+rvv10 | 500 | Mg5Zn4O2F14 | 11.521 | 25 | −35428.10479 | 4.2305 6.5155 | 1.059 | 0.0073 |
| Our DFT code | r2scan+rvv10 | 500 | Mg5Zn4O2F14 | 11.882 | 25 | −35428.32756 | 3.9331 6.2778 | 1.212 | 0.0050 |
| Our DFT code | r2scan+rvv10 | 500 | Mg5Zn4O2F14 | 12.302 | 25 | −35428.49707 | 3.6163 6.0124 | 0.735 | 0.0121 |
| Our DFT code | r2scan+rvv10 | 500 | Mg5Zn4O2F14 | 12.753 | 25 | −35428.56911 | 3.2823 5.7136 | −0.085 | 0.0071 |
| Our DFT code | r2scan+rvv10 | 500 | Mg5Zn4O2F14 | 12.799 | 25 | −35428.56994 | 3.2394 5.6757 | −0.193 | 0.0094 |
| Our DFT code | r2scan+rvv10 | 500 | Mg5Zn4O2F14 | 12.801 | 25 | −35428.57000 | 3.2365 5.6733 | −0.214 | 0.0067 |
| Our DFT code | r2scan+rvv10 | 500 | Mg5Zn4O2F14 | 12.799 | 25 | −35428.57000 | 3.2387 5.6757 | −0.197 | 0.0065 |
| Our DFT code | r2scan+rvv10 | 500 | Mg5Zn4O2F14 | 12.800 | 25 | −35428.57000 | 3.2377 5.6744 | −0.205 | 0.0068 |
| Our DFT code | r2scan+rvv10 | 500 | Mg5Zn4O2F14 | 11.411 | 25 | −35429.01624 | 4.4685 6.6994 | −2.837 | 0.0065 |
| Our DFT code | r2scan+rvv10 | 500 | Mg5Zn4O2F14 | 11.490 | 25 | −35428.38465 | 4.4079 6.4863 | −3.627 | 0.0075 |
| Our DFT code | r2scan+rvv10 | 500 | Mg5Zn4O2F14 | 11.509 | 25 | −35428.38497 | 4.3934 6.4691 | −3.726 | 0.0084 |
| Our DFT code | r2scan+rvv10 | 500 | Mg5Zn4O2F14 | 11.481 | 25 | −35428.55716 | 4.4062 6.5217 | −3.526 | 0.0054 |
| Our DFT code | r2scan+rvv10 | 500 | Mg5Zn4O2F14 | 11.535 | 25 | −35428.20639 | 4.3646 6.4209 | −3.650 | 0.0066 |
| Our DFT code | r2scan+rvv10 | 500 | Mg5Zn4O2F14 | 11.566 | 25 | −35428.25205 | 4.2175 6.5005 | 0.382 | 0.0096 |
| Our DFT code | r2scan+rvv10 | 500 | Mg5Zn4O2F14 | 11.922 | 25 | −35428.42781 | 3.9278 6.2765 | 0.754 | 0.0082 |
| Our DFT code | r2scan+rvv10 | 500 | Mg5Zn4O2F14 | 12.339 | 25 | −35428.55145 | 3.6094 6.0100 | 0.367 | 0.0043 |
| Our DFT code | r2scan+rvv10 | 500 | Mg5Zn4O2F14 | 12.719 | 25 | −35428.58128 | 3.3182 5.7478 | −0.376 | 0.0067 |
| Our DFT code | r2scan+rvv10 | 500 | Mg5Zn4O2F14 | 12.658 | 25 | −35428.58241 | 3.3612 5.7907 | −0.258 | 0.0033 |
| Our DFT code | r2scan+rvv10 | 500 | Mg5Zn4O2F14 | 12.666 | 25 | −35428.58246 | 3.3559 5.7869 | −0.266 | 0.0049 |
| Our DFT code | r2scan+rvv10 | 500 | Mg5Zn4O2F14 | 12.682 | 25 | −35428.58240 | 3.3428 5.7746 | −0.324 | 0.0072 |
| Our DFT code | r2scan+rvv10 | 500 | Mg5Zn4O2F14 | 12.670 | 25 | −35428.58249 | 3.3536 5.7851 | −0.264 | 0.0032 |
| Our DFT code | r2scan+rvv10 | 500 | Mg5Zn4O2F14 | 12.672 | 25 | −35428.58249 | 3.3521 5.7834 | −0.277 | 0.0029 |
| Our DFT code | r2scan+rvv10 | 500 | Mg5Zn4O2F14 | 12.671 | 25 | −35428.58249 | 3.3531 5.7844 | −0.270 | 0.0029 |
